# The study of a defect for F3-1: DyZnBi2Cl11

Its self-consistent runs, the preliminary ones and those for corrections included. Energies and band edges depend on the cutoff and k-points, and different programs and functionals share no zero. A gap that is reported also takes in k-points off these meshes
| Program | Functional | Cutoff (eV) | Cell | Å³/atom | k-points | Energy (eV) | Band edges on its mesh (eV) | Pressure (GPa) | Largest force (eV/Å) |
| --- | --- | --- | --- | --- | --- | --- | --- | --- | --- |
| VASP | r2scan (4f in the core) | 600 | Dy3Bi6Zn3Cl33 | 26.248 | 7 | −742.42780 |  | 0.823 | 0.0565 |
| VASP | r2scan (4f in the core) | 600 | Dy3Bi6Zn3Cl33 | 26.248 | 20 | −742.42765 |  | 0.825 | 0.0557 |
| VASP | r2scan (4f in the core) | 600 | Dy3Bi6Zn3Cl33 | 26.248 | 20 | −742.42765 |  | 0.831 | 0.0597 |
| Our DFT code | hse06 (4f in the core) | 500 | Dy3Bi6Zn3Cl33 | 26.248 | 4 | −116598.51667 | 2.8794 7.2470 |  |  |
| VASP | r2scan (4f in the core) | 600 | Dy3Bi6Zn3Cl33 | 26.248 | 14 | −742.42763 |  | 0.823 | 0.0563 |
| VASP | r2scan (4f in the core) | 420 | Dy3Bi6Zn3Cl33 | 26.248 | 14 | −742.99128 |  | 0.496 | 0.0491 |
| VASP | r2scan+rvv10 (4f in the core) | 420 | Dy3Bi6Zn3Cl33 | 26.248 | 14 | −732.89780 |  | −0.236 | 0.0540 |
| VASP | hse06 (4f in the core) | 420 | Dy3Bi6Zn3Cl33 | 26.248 | 2 | −195.69152 |  |  |  |
| Our DFT code | hse06 (4f in the core) | 500 | Dy3Bi6Zn3Cl33 | 26.248 | 2 | −116598.54110 | 2.8359 7.3510 |  |  |
| Our DFT code | pbesol (4f in the core) | 500 | Dy3Bi6Zn3Cl33 | 26.248 | 7 | −142008.60734 | 3.2663 6.5636 | −0.401 | 0.1981 |
| Our DFT code | pbesol (4f in the core) | 500 | Dy3Bi6Zn3Cl33 | 26.248 | 20 | −142008.60729 | 3.2663 6.4632 | −0.401 | 0.1981 |
| Our DFT code | pbesol (4f in the core) | 500 | Dy3Bi6Zn3Cl33 | 26.248 | 20 | −142008.60729 | 3.2663 6.4632 |  |  |
| Our DFT code | pbesol (4f in the core) | 500 | Dy3Bi6Zn3Cl33 | 26.248 | 7 | −142008.60734 | 3.2663 6.5636 |  |  |
| VASP | r2scan+rvv10 | 420 | Bi2 | 36.734 | 85 | −116.42882 |  | −0.655 | 0.0733 |
| VASP | r2scan+rvv10 (4f in the core) | 420 | Dy2 | 31.970 | 95 | −63.45325 |  | −0.460 | 0.0000 |
| VASP | r2scan+rvv10 (spin) | 420 | O2 | 764.940 | 1 | −11.34130 |  | −0.025 | 1.5171 |
| VASP | r2scan+rvv10 | 420 | Zn2 | 14.347 | 150 | −17.13515 |  | −1.587 | 0.0000 |
| VASP | r2scan+rvv10 (spin) | 500 | Bi2Cl6 | 27.472 | 11 | −159.80792 |  |  | 0.0379 |
| VASP | r2scan+rvv10 | 600 | Bi2Cl6 | 25.736 | 8 | −159.85772 |  | 0.056 | 0.0153 |
| VASP | r2scan+rvv10 | 600 | Bi2Cl6 | 25.736 | 28 | −159.86135 |  | 0.116 | 0.0211 |
| VASP | r2scan+rvv10 (spin, 4f in the core) | 500 | Dy2Cl6 | 25.466 | 12 | −119.32557 |  |  | 0.3167 |
| VASP | r2scan+rvv10 (4f in the core) | 600 | Dy2Cl6 | 23.527 | 9 | −119.43263 |  | 0.001 | 0.0030 |
| VASP | r2scan+rvv10 (4f in the core) | 600 | Dy2Cl6 | 23.489 | 10 | −119.43555 |  | 0.009 | 0.0007 |
| VASP | r2scan+rvv10 (4f in the core) | 600 | Dy2Cl6 | 23.489 | 28 | −119.43554 |  | 0.112 | 0.0007 |
| VASP | r2scan+rvv10 (spin) | 500 | Zn2Cl4 | 25.103 | 9 | −48.35465 |  |  | 0.0383 |
| VASP | r2scan+rvv10 | 600 | Zn2Cl4 | 23.543 | 6 | −48.38712 |  | 0.016 | 0.0026 |
| VASP | r2scan+rvv10 | 600 | Zn2Cl4 | 23.543 | 24 | −48.38867 |  | 0.078 | 0.0032 |
| VASP | r2scan+rvv10 (spin) | 500 | Cl6Zn1 | 26.420 | 19 | −47.39965 |  |  | 0.1217 |
| VASP | r2scan+rvv10 | 600 | Cl6Zn1 | 24.109 | 10 | −47.47312 |  | 0.008 | 0.0061 |
| VASP | r2scan+rvv10 | 600 | Cl6Zn1 | 24.036 | 11 | −47.47434 |  | 0.028 | 0.0049 |
| VASP | r2scan+rvv10 | 600 | Cl6Zn1 | 24.036 | 68 | −47.47528 |  | 0.106 | 0.0052 |
| VASP | r2scan+rvv10 (spin, 4f in the core) | 500 | Dy2Cl2O2 | 17.109 | 12 | −107.63545 |  |  | 0.1842 |
| VASP | r2scan+rvv10 (4f in the core) | 600 | Dy2Cl2O2 | 16.521 | 9 | −107.67282 |  | −0.028 | 0.0073 |
| VASP | r2scan+rvv10 (4f in the core) | 600 | Dy2Cl2O2 | 16.521 | 30 | −107.67415 |  | 0.081 | 0.0052 |

Its other runs
| Program | Run | Functional | Cutoff or basis | Atoms | k-mesh | Charge | Energy (eV) | Levels round the gap (eV) |
| --- | --- | --- | --- | --- | --- | --- | --- | --- |
| VASP | supercell | pbesol | 300 eV | 90 | one point |  | −342.61586 | 0.665 0.708 4.059 4.148 |
| VASP | supercell | pbesol | 300 eV | 90 | one point | -1 | −341.93604 | 1.806 1.961 3.901 4.020 |
| VASP | supercell | pbesol | 300 eV | 90 | one point | -1 | −343.51687 | 0.792 0.846 3.951 4.078 |
| VASP | supercell | pbesol | 300 eV | 90 | one point | -1 | −343.62971 | 0.768 0.837 3.950 4.064 |
| VASP | supercell | pbesol | 300 eV | 90 | one point | +1 | −344.38978 | 0.557 0.568 0.583 4.003 |
| VASP | supercell | pbesol | 300 eV | 90 | one point | +1 | −345.81703 | 0.656 0.723 2.433 3.815 |
| VASP | supercell | pbesol | 300 eV | 90 | one point | +1 | −344.97424 | 0.761 1.204 3.994 4.071 |
| VASP | supercell | pbesol | 300 eV | 90 | one point | +1 | −345.10685 | 0.537 0.578 4.019 4.102; 0.548 0.569 0.594 1.109 |
| VASP | supercell | pbesol | 300 eV | 90 | one point |  | −344.50609 | 0.598 0.620 4.034 4.107; 0.586 0.612 1.113 4.035 |
| VASP | supercell | pbesol | 300 eV | 90 | one point |  | −344.50465 | 0.608 0.638 4.036 4.110; 0.591 0.618 1.169 4.037 |
| VASP | supercell | pbesol | 300 eV | 90 | one point |  | −344.50636 | 0.597 0.622 4.035 4.105; 0.586 0.609 1.133 4.036 |
| VASP | supercell | r2scan+rvv10 | 420 eV | 90 | one point |  | −1465.82446 | 0.382 0.402 4.242 4.329 |
| VASP | supercell | r2scan+rvv10 | 420 eV | 90 | one point | -1 | −1463.34237 | 0.443 0.513 4.131 4.244 |
| VASP | supercell | r2scan+rvv10 | 420 eV | 90 | one point | +1 | −1464.86409 | 0.373 0.445 2.274 3.917 |
| VASP | supercell | r2scan+rvv10 | 420 eV | 90 | one point |  | −1464.04512 | 0.304 0.320 4.223 4.289; 0.300 0.320 1.270 4.223 |
| VASP | supercell distorted for a carrier | pbesol | 300 eV | 90 | one point | -1 | −342.58460 | 1.837 2.601 3.916 4.041 |
| VASP | supercell distorted for a carrier | r2scan+rvv10 | 420 eV | 90 | one point | -1 | −1462.19024 | 1.829 2.514 4.092 4.210 |
| VASP | supercell | pbesol | 300 eV | 90 | one point | -1 | −343.62747 | 0.782 0.819 3.950 4.069 |
| VASP | supercell | pbesol | 300 eV | 90 | one point |  | −342.61389 | 0.654 0.701 4.074 4.165 |
